# Excerpts of the magnetic runs: CeCr2AgO8 (part 1 of 3)

The nominal charges in CeCr2AgO8 are Ce +3, Cr +6, Ag +1 and O -2.

Starting structure, polymorph F2 (state F2-1), from a relaxation in r²SCAN+rVV10 that didn't meet its tolerances
atoms  volume (Å³ an atom)
48     13.081

Our DFT code, linear response in r²SCAN+U, polymorph F2, in a first state, with U in = Ce 4.0 eV, cell repeated 1×1×1
Crystal: 48 atoms, lattice volume = 627.866 Å³
Ce (atom 44 and its equivalents): n₀ = 1.1358, χ₀ = -0.0447 eV⁻¹, χ = -0.0368 eV⁻¹, U = 4.849 eV
Ce (atom 45 and its equivalents): n₀ = 1.1322, χ₀ = -0.0484 eV⁻¹, χ = -0.0389 eV⁻¹, U = 5.033 eV

Our DFT code, linear response in r²SCAN+U, polymorph F2, in the lowest state of an earlier search, with U in = Ce 4.94 eV, cell repeated 1×1×1
Crystal: 48 atoms, lattice volume = 627.866 Å³
Ce (atom 44 and its equivalents): n₀ = 1.1271, χ₀ = -0.0345 eV⁻¹, χ = -0.0301 eV⁻¹, U = 4.225 eV
Ce (atom 45 and its equivalents): n₀ = 1.1238, χ₀ = -0.0371 eV⁻¹, χ = -0.0318 eV⁻¹, U = 4.500 eV

Our DFT code, linear response in r²SCAN+U, polymorph F2, in the lowest state of the search below, with U in = Ce 4.36 eV, cell repeated 1×1×1
Crystal: 48 atoms, lattice volume = 627.866 Å³
Ce (atom 44 and its equivalents): n₀ = 1.1326, χ₀ = -0.0400 eV⁻¹, χ = -0.0339 eV⁻¹, U = 4.541 eV
Ce (atom 45 and its equivalents): n₀ = 1.1291, χ₀ = -0.0434 eV⁻¹, χ = -0.0358 eV⁻¹, U = 4.874 eV

U by element, polymorph F2. The U used comes from the state before the last search, as the mean over that element's sites, and the last column is how far it moves when recalculated in that search's lowest state
element  U used (eV)  from             change (eV)
Ce       4.36         linear response  0.35

Occupation-matrix control in r²SCAN+U, polymorph F2, Ce with 1 electrons: 11 of 11 starts converged (its two orbital bases give 11 distinct high-spin fillings), and the lowest 10 are listed.
  
start                above lowest (eV an ion)  gap (eV)  moments (μB)
↑ xyz, ↓ none        0.0000                    1.82      Ce |m| 0.93 to 0.94
↑ x3, ↓ none         0.0000                    1.82      Ce |m| 0.93 to 0.94
↑ z(x2-y2), ↓ none   0.0001                    1.82      Ce |m| 0.93 to 0.94
↑ yz2, ↓ none        0.0085                    1.78      Ce |m| 0.93 to 0.94
↑ z3, ↓ none         0.0170                    1.75      Ce |m| 0.93 to 0.94
↑ y(3x2-y2), ↓ none  0.0170                    1.76      Ce |m| 0.93 to 0.94
↑ y3, ↓ none         0.0170                    1.76      Ce |m| 0.93 to 0.94
↑ x(x2-3y2), ↓ none  0.0170                    1.75      Ce |m| 0.93 to 0.94
↑ xz2, ↓ none        0.0170                    1.76      Ce |m| 0.93 to 0.94
↑ y(z2-x2), ↓ none   0.0172                    1.76      Ce |m| 0.93 to 0.94

Our DFT code, U-ramping in r²SCAN+U, polymorph F2 (some columns)
ramp step   1: up U = 0.0000 eV  F+E_penalty+E_count = -102048.46879986 eV  (n_scf = 89, accepted)
ramp step   2: up U = 0.2500 eV  F+E_penalty+E_count = -102048.25867618 eV  (n_scf = 34, accepted)
ramp step   3: up U = 0.5000 eV  F+E_penalty+E_count = -102048.06424994 eV  (n_scf = 37, accepted)
ramp step   4: up U = 1.0000 eV  F+E_penalty+E_count = -102047.71805801 eV  (n_scf = 45, accepted)
ramp step   5: up U = 1.5000 eV  F+E_penalty+E_count = -102047.42135566 eV  (n_scf = 54, accepted)
ramp step   6: up U = 2.2500 eV  F+E_penalty+E_count = -102047.04836438 eV  (n_scf = 68, rejected: om_jump)
ramp step   7: up U = 1.8750 eV  F+E_penalty+E_count = -102047.22560417 eV  (n_scf = 57, accepted)
ramp step   8: up U = 2.2500 eV  F+E_penalty+E_count = -102047.04836439 eV  (n_scf = 55, accepted)
ramp step   9: up U = 3.0000 eV  F+E_penalty+E_count = -102046.73597223 eV  (n_scf = 71, rejected: om_jump)
ramp step  10: up U = 2.6250 eV  F+E_penalty+E_count = -102046.88610668 eV  (n_scf = 62, accepted)
ramp step  11: up U = 3.0000 eV  F+E_penalty+E_count = -102046.73597215 eV  (n_scf = 64, accepted)
ramp step  12: up U = 3.7500 eV  F+E_penalty+E_count = -102046.46389510 eV  (n_scf = 71, rejected: om_jump)
ramp step  13: up U = 3.3750 eV  F+E_penalty+E_count = -102046.59577666 eV  (n_scf = 56, accepted)
ramp step  14: up U = 3.7500 eV  F+E_penalty+E_count = -102046.46389514 eV  (n_scf = 68, accepted)
(the later steps, up to the full U, are left out; the next table has where the ramp ended)

The routes to the ground state at that U, polymorph F2. Each is named for its start, which the run is free to leave. The fillings tried have the nominal charge's count of electrons, or one within an electron of it. Where none of them beat the state that the search began with, an element's lowest filling is that state's
route                          E (eV)         gap (eV)  moments (μB)
lowest of all                  -102046.26414  1.817     Ce +0.94,+0.93,+0.94,+0.93
each element's lowest filling  -102046.26402  1.82      Ce +0.94,+0.93,+0.94,+0.93
Our code's search              -102046.26406  1.818     Ce +0.94,+0.93,+0.94,+0.93
U-ramping                      -102046.26414  1.817     Ce +0.94,+0.93,+0.94,+0.93

Unlike fillings after relaxation of the cell and atoms in r²SCAN+U+D4, polymorph F2. The spin orders are calculated on filling 1
state      atoms  volume (Å³ an atom)  space group  E (eV)         gap (eV)  moments (μB)
filling 1  48     13.344               P-1          -102051.05756  1.992     Ce +0.95,+0.95,+0.95,+0.95
filling 2  48     13.346               P-1          -102051.027    1.987     Ce +0.95,+0.95,+0.95,+0.95

The same in HSE06+D4, polymorph F2
state      E (eV)         gap (eV)  moments (μB)
filling 1  -101870.49976  2.07      Ce +0.94,+0.94,+0.94,+0.94
filling 2  -101870.46759  2.063     Ce +0.95,+0.94,+0.94,+0.94

The primitive cell to which the supercells and wavevectors below refer, and its spins, polymorph F2
a =   8.3400   0.0016   0.0138  (Å; length 8.340)
b =  -3.9299   8.9437   0.0374  (Å; length 9.769)
c =  -3.9253  -2.4722   8.5674  (Å; length 9.743)
element  fractional position   moment (μB)
Ce       0.7803 0.4214 0.2526  +0.95
Ce       0.2713 0.0024 0.6615  +0.95
Ce       0.2203 0.5790 0.7471  +0.95
Ce       0.7295 0.9981 0.3383  +0.95

Collinear spin orders in r²SCAN+U, polymorph F2, with the occupation matrices held (which in tests changed such energies by up to about a third): the lowest 14 of 20, each against parallel spins in its own supercell (rows of the matrix on the primitive cell)
supercell    spins     above parallel (meV a primitive cell)  gap (eV)
101/011/002  udddduuu  -0.004                                 2.00
110/020/001  udddduuu  0.025                                  2.00
101/011/002  uududdud  0.032                                  2.00
100/011/002  uuuudddd  0.035                                  2.00
100/011/002  uduududd  0.037                                  2.00
100/010/001  uuud      0.038                                  2.00
100/011/002  uuuddddu  0.041                                  2.00
200/010/001  uudddduu  0.055                                  2.00
200/010/001  udduduud  0.065                                  2.00
100/011/002  udddduuu  0.065                                  2.00
100/010/001  udud      0.070                                  2.00
200/010/001  ududdudu  0.095                                  2.00
100/010/001  uudd      0.098                                  2.00
200/010/001  uuuudddd  0.106                                  2.00

The order that is called the lowest from here on, polymorph F2
uuuu in 100/010/001
It lies 0.004 meV a primitive cell above udddduuu in 101/011/002, and is taken because a near-tie goes to the earlier supercell in a fixed list, and to parallel spins.

Heisenberg fit, E = −Σ J s·s′ over pairs of unit spins within 7.0 Å, polymorph F2: 20 orders, rms energy 0.102 meV, rms miss of an order that is left out 0.010 meV
pair   distance (Å)  pairs a cell  J (meV)  error (meV)
Ce–Ce  4.16–4.16     2             -0.006   0.001
Ce–Ce  4.33–4.33     1             -0.009   0.001
Ce–Ce  4.39–4.39     1             0.045    0.001
Ce–Ce  5.48–5.48     2             0.008    0.001
Ce–Ce  5.58–5.58     2             0.008    0.001
Ce–Ce  5.85–5.86     3             0.007    0.001
Ce–Ce  6.06–6.06     1             0.004    0.001
Ce–Ce  6.17–6.17     1             0.001    0.001

Our DFT code, HSE06, polymorph F2, the lowest order, run in supercell 101/011/002
Crystal: 96 atoms, lattice volume = 1280.981 Å³
Magnetization: 8.0000 μB (432.0000 up, 424.0000 down)
Absolute magnetization: 8.6210 μB (∫|ρ↑−ρ↓|, with the PAW one-centre terms)
E sigma→0 (E₀):  -203720.600236 eV

Our DFT code, HSE06, polymorph F2, a rival (udddduuu in 101/011/002), run in supercell 101/011/002
Crystal: 96 atoms, lattice volume = 1280.981 Å³
Magnetization: 0.0000 μB (428.0000 up, 428.0000 down)
Absolute magnetization: 8.5639 μB (∫|ρ↑−ρ↓|, with the PAW one-centre terms)
E sigma→0 (E₀):  -203720.600184 eV

That rival above the lowest order, polymorph F2. It is the closest among the orders that fit one supercell with the lowest, kept their moments before the hybrid and differ from it in the fitted pairs' alignments. The hybrid's difference is rounded to a hundredth of a meV
functional  meV a primitive cell
r²SCAN+U    -0.004
HSE06       0.030

Classical Monte Carlo on the fitted couplings, without anisotropy, polymorph F2. The order parameter m is the root of the spins' share in their strongest wavevector, and the other columns are the largest cell's. χ is from the net moment's mean square with nothing subtracted, so in a cell with a net moment it grows with the cell
T (K)   m, 384 spins  m, 1152 spins  m, 4800 spins  C (k_B a spin)  χ (μB/T a spin)  net moment / saturation  wavevector
0.0185  0.884         0.871          0.830          0.91            11.9             0.014                    0.5 0.5 0.5
0.0245  0.844         0.830          0.804          1.09            12.4             0.016                    0.5 0.5 0.5
0.0326  0.783         0.763          0.736          1.23            12.3             0.019                    0.5 0.5 0.5
0.0432  0.696         0.668          0.618          1.26            13.1             0.022                    0.5 0.5 0.5
0.0573  0.492         0.402          0.354          1.65            15.7             0.028                    0.5 0.5 0.5
0.0761  0.275         0.183          0.103          0.97            13.6             0.030                    0.417 0.3 0.6
0.101   0.226         0.143          0.078          0.68            7.48             0.026                    0.5 0.4 0.5
0.134   0.210         0.131          0.069          0.46            4.33             0.023                    0.167 0.2 0.9

Peaks in that Monte Carlo, polymorph F2
spins  peak of m's variance (K)  maximum of smoothed C (K)  its height (k_B a spin)
384    0.06                      0.0615                     1.71
1152   0.06                      0.0573                     1.88
4800   0.06                      0.0534                     1.66
peak of m's variance for 8 sets of couplings drawn from the fit's errors, each cooled through half as many temperatures, 384 spins (K): 0.08, 0.06, 0.07, 0.02, 0.05, 0.06, 0.06, 0.07
their standard deviation (K): 0.02
m at the lowest temperature (0.00596 K), from the smallest cell to the largest: 0.963, 0.957, 0.782
the largest cell's strongest wavevector at the 33 temperatures below the peak: 0.5 0.5 0.5 at 33
its highest m there: 0.936

The lowest order after its own relaxation in r²SCAN+U+D4, polymorph F2
state         atoms  volume (Å³ an atom)  space group  E (eV)         gap (eV)  moments (μB)
lowest order  48     13.344               P-1          -102051.05773  1.992     Ce +0.95,+0.95,+0.95,+0.95



Our DFT code, the run with spin–orbit coupling, polymorph F2. Fully relativistic potentials give this energy a zero of its own.
  R²SCAN+U gives a shell that isn't half full too little orbital moment, in an f shell by several times, so its orbital and total
  moments here are unreliable
Magnetization: |M| = 3.9618 μB,  M = (+3.9618, +0.0005, -0.0002) μB
E sigma→0 (E₀):  -101948.359447 eV
--- Hubbard shell moments (per corrected site; Tr N in electrons; μ in μ_B) ---
  shell 0 (Ce): Tr N=1.1261  μ_S=(+0.9871, -0.0001, -0.0001)  μ_L=(-0.2018, +0.0015, +0.0035)  μ=(+0.7853, +0.0013, +0.0034)
  shell 1 (Ce): Tr N=1.1231  μ_S=(+0.9823, -0.0000, -0.0002)  μ_L=(-0.2005, +0.0031, +0.0024)  μ=(+0.7819, +0.0030, +0.0022)
  shell 2 (Ce): Tr N=1.1261  μ_S=(+0.9871, -0.0001, -0.0001)  μ_L=(-0.2018, +0.0014, +0.0036)  μ=(+0.7853, +0.0013, +0.0035)
  shell 3 (Ce): Tr N=1.1231  μ_S=(+0.9823, -0.0000, -0.0001)  μ_L=(-0.2005, +0.0030, +0.0020)  μ=(+0.7818, +0.0030, +0.0018)

Our DFT code, high-frequency dielectric tensor by linear response in HSE06, polymorph F2, and the hybrid's share of exact exchange
  4.214   -0.123   -0.170
 -0.123    4.258    0.102
 -0.169    0.102    4.275
3 / trace = 3 / 12.748 = 0.235

On the structure relaxed in r2SCAN+EpsX+D4, polymorph F2 (48 atoms, P-1, 13.226 Å³ an atom). The gaps are between the points of a coarse k-mesh, and so are upper limits
method and order              E (eV)         gap (eV)  net moment (μB)  moments (μB)
r2SCAN+EpsX+D4, lowest order  -102011.16371  3.062     4.0              Ce +0.95,+0.95,+0.95,+0.95
HSE06+D4, lowest order        -101870.8284   2.135     4.0              Ce +0.94,+0.94,+0.94,+0.94

The lowest order's own cell after that relaxation, and its moments over 0.3 μB, polymorph F2
a =   8.3155   0.0014   0.0146  (Å; length 8.316)
b =  -3.9185   8.9075   0.0042  (Å; length 9.731)
c =  -3.9127  -2.4934   8.5602  (Å; length 9.737)
element  fractional position   moment (μB)
Ce       0.7811 0.4206 0.2550  +0.95
Ce       0.2717 0.0035 0.6614  +0.95
Ce       0.2196 0.5799 0.7448  +0.95
Ce       0.7289 0.9970 0.3384  +0.95

Starting structure, polymorph S12, from a relaxation in r²SCAN+rVV10 that didn't meet its tolerances
atoms  volume (Å³ an atom)
24     13.810

Our DFT code, linear response in r²SCAN+U, polymorph S12, in a first state, with U in = Ce 4.0 eV, Cr 4.0 eV, cell repeated 2×2×1
Crystal: 96 atoms, lattice volume = 1325.749 Å³
Cr (atom 16 and its equivalents): n₀ = 4.2936, χ₀ = -0.6443 eV⁻¹, χ = -0.1377 eV⁻¹, U = 5.699 eV
Cr (atom 17 and its equivalents): n₀ = 4.3218, χ₀ = -0.6144 eV⁻¹, χ = -0.1378 eV⁻¹, U = 5.628 eV
Cr (atom 18 and its equivalents): n₀ = 4.3218, χ₀ = -0.6144 eV⁻¹, χ = -0.1378 eV⁻¹, U = 5.628 eV
Cr (atom 19 and its equivalents): n₀ = 4.2936, χ₀ = -0.6443 eV⁻¹, χ = -0.1377 eV⁻¹, U = 5.700 eV
Ce (atom 22 and its equivalents): n₀ = 1.1434, χ₀ = -0.0887 eV⁻¹, χ = -0.0571 eV⁻¹, U = 6.166 eV
Ce (atom 23 and its equivalents): n₀ = 1.1434, χ₀ = -0.0887 eV⁻¹, χ = -0.0571 eV⁻¹, U = 6.166 eV

Our DFT code, linear response in r²SCAN+U, polymorph S12, in the lowest state of an earlier search, with U in = Ce 6.17 eV, Cr 5.66 eV, cell repeated 2×2×1
Crystal: 96 atoms, lattice volume = 1325.749 Å³
Cr (atom 16 and its equivalents): n₀ = 4.2738, χ₀ = -0.6325 eV⁻¹, χ = -0.1375 eV⁻¹, U = 5.693 eV
Cr (atom 17 and its equivalents): n₀ = 4.3038, χ₀ = -0.6122 eV⁻¹, χ = -0.1378 eV⁻¹, U = 5.624 eV
Ce (atom 22 and its equivalents): n₀ = 1.1312, χ₀ = -0.0343 eV⁻¹, χ = -0.0298 eV⁻¹, U = 4.329 eV

Our DFT code, linear response in r²SCAN+U, polymorph S12, in the lowest state of an earlier search, with U in = Ce 4.33 eV, Cr 5.66 eV, cell repeated 2×2×1
Crystal: 96 atoms, lattice volume = 1325.749 Å³
Cr (atom 16 and its equivalents): n₀ = 4.2730, χ₀ = -0.6262 eV⁻¹, χ = -0.1370 eV⁻¹, U = 5.677 eV
Cr (atom 17 and its equivalents): n₀ = 4.3030, χ₀ = -0.6151 eV⁻¹, χ = -0.1380 eV⁻¹, U = 5.622 eV
Ce (atom 22 and its equivalents): n₀ = 1.0202, χ₀ = -0.4070 eV⁻¹, χ = -0.1019 eV⁻¹, U = 7.309 eV

Our DFT code, linear response in r²SCAN+U, polymorph S12, in the lowest state of the search below, with U in = Ce 7.31 eV, Cr 5.65 eV, cell repeated 2×2×1
Crystal: 96 atoms, lattice volume = 1325.749 Å³
Cr (atom 16 and its equivalents): n₀ = 4.2740, χ₀ = -0.6344 eV⁻¹, χ = -0.1375 eV⁻¹, U = 5.697 eV
Cr (atom 17 and its equivalents): n₀ = 4.3039, χ₀ = -0.6121 eV⁻¹, χ = -0.1378 eV⁻¹, U = 5.624 eV
Ce (atom 22 and its equivalents): n₀ = 1.1221, χ₀ = -0.0258 eV⁻¹, χ = -0.0236 eV⁻¹, U = 3.589 eV

U by element, polymorph S12. The U used comes from the state before the last search, as the mean over that element's sites, and the last column is how far it moves when recalculated in that search's lowest state.
  This polymorph's U lies far from those of the other polymorphs and may be wrong, which would also change the cells relaxed with
  it and their couplings
element  U used (eV)  from             change (eV)
Ce       7.31         linear response  -3.72
Cr       5.65         linear response  0.01

Occupation-matrix control in r²SCAN+U, polymorph S12, Cr with 0 electrons: 1 of 1 starts converged (the shell has 1 high-spin filling), and the lowest 1 are listed. Heights are counted from the state that the search began with, which lies below them all
start           above lowest (eV an ion)  gap (eV)  moments (μB)
↑ none, ↓ none  0.0001                    1.39      Cr |m| 0.01 to 0.01 Ce +0.94,+0.94

Occupation-matrix control in r²SCAN+U, polymorph S12, Ce with 1 electrons: 11 of 11 starts converged (its two orbital bases give 11 distinct high-spin fillings), and the lowest 10 are listed.
  
start                above lowest (eV an ion)  gap (eV)  moments (μB)
↑ z3, ↓ none         0.0000                    1.22      Cr |m| 0.02 to 0.14 Ce +0.93,+0.93
↑ x(x2-3y2), ↓ none  0.0000                    1.22      Cr |m| 0.02 to 0.13 Ce +0.93,+0.93
↑ xz2, ↓ none        0.0001                    1.21      Cr |m| 0.02 to 0.14 Ce +0.93,+0.93
↑ x3, ↓ none         0.0001                    1.23      Cr |m| 0.02 to 0.12 Ce +0.93,+0.93
↑ x(y2-z2), ↓ none   0.0003                    1.21      Cr |m| 0.02 to 0.14 Ce +0.93,+0.93
↑ xyz, ↓ none        0.0024                    1.28      Cr |m| 0.02 to 0.08 Ce +0.93,+0.93
↑ yz2, ↓ none        0.0155                    1.20      Cr |m| 0.00 to 0.23 Ce +0.93,+0.93
↑ y(z2-x2), ↓ none   0.0393                    1.24      Cr |m| 0.00 to 0.13 Ce +0.93,+0.93
↑ y3, ↓ none         0.0443                    1.13      Cr |m| 0.00 to 0.20 Ce +0.93,+0.93
↑ y(3x2-y2), ↓ none  0.0447                    1.13      Cr |m| 0.00 to 0.20 Ce +0.93,+0.93

U-ramping in r²SCAN+U, polymorph S12
share of U  E (eV)        gap (eV)
0           -51024.16498  0.049
0.1         -51020.91617  0.0
0.2         -51017.79209  0.106
0.4         -51011.78369  0.439
0.6         -51005.85879  0.931
0.8         -51000.04581  1.325
1           -50994.30458  1.11

The routes to the ground state at that U, polymorph S12. Each is named for its start, which the run is free to leave. The fillings tried have the nominal charge's count of electrons, or one within an electron of it. Where none of them beat the state that the search began with, an element's lowest filling is that state's
route                          E (eV)        gap (eV)  moments (μB)
lowest of all                  -50994.39773  1.216     Cr +0.13,+0.02,+0.02,+0.13 Ce +0.93,+0.93
each element's lowest filling  -50994.39752  1.278     Cr +0.08,+0.02,+0.02,+0.08 Ce +0.93,+0.93
Our code's search              -50994.39773  1.216     Cr +0.13,+0.02,+0.02,+0.13 Ce +0.93,+0.93
U-ramping                      -50994.30458  1.11      O |m| 0.02 to 0.11 Cr +0.30,+0.05,+0.05,+0.30 Ce +0.92,+0.92

Unlike fillings after relaxation of the cell and atoms in r²SCAN+U+D4, polymorph S12. The spin orders are calculated on filling 2
state      atoms  volume (Å³ an atom)  space group  E (eV)        gap (eV)  moments (μB)
filling 1  24     14.385               P-1          -50997.08197  1.528     Cr +0.01,+0.01,+0.01,+0.01 Ce +0.95,+0.95
filling 2  24     14.384               P-1          -50997.08292  1.512     Cr +0.01,+0.01,+0.01,+0.01 Ce +0.95,+0.95

The primitive cell to which the supercells and wavevectors below refer, and its spins, polymorph S12
a =   6.1033  -0.0755  -0.0672  (Å; length 6.104)
b =   1.8133   5.8498   0.0256  (Å; length 6.124)
c =   0.5196   0.6786   9.6317  (Å; length 9.670)
element  fractional position   moment (μB)
Ce       0.1913 0.6849 0.5686  +0.95
Ce       0.8090 0.3158 0.4308  +0.95

Collinear spin orders in r²SCAN+U, polymorph S12, with the occupation matrices held (which in tests changed such energies by up to about a third): the lowest 14 of 26, each against parallel spins in its own supercell (rows of the matrix on the primitive cell)
supercell    spins     above parallel (meV a primitive cell)  gap (eV)
100/010/004  uuuuuudd  0.112                                  1.51
100/010/003  ududdu    0.115                                  1.52
100/010/001  ud        0.115                                  1.52
100/010/002  uddu      0.115                                  1.51
100/013/004  uuuddddu  0.148                                  1.52
103/011/004  uuuddddu  0.149                                  1.51
130/040/001  uududdud  0.169                                  1.52
200/010/001  uudd      0.169                                  1.52
101/010/002  uudd      0.170                                  1.53
100/020/001  uddu      0.170                                  1.50
100/011/002  uddu      0.170                                  1.52
102/011/004  uuuddddu  0.175                                  1.52
101/012/004  udduuddu  0.175                                  1.52
101/011/002  uddu      0.180                                  1.52

The order that is called the lowest from here on, polymorph S12
uu in 100/010/001

Orders of polymorph S12 that are left out of that ranking and of the fit
supercell    spins  above parallel (meV a primitive cell)  why
100/010/002  uudd   0.224                                  It lies far off the others' fit, as when an f shell's orbitals turn.

Heisenberg fit, E = −Σ J s·s′ over pairs of unit spins within 9.5 Å, polymorph S12: 26 orders, rms energy 0.169 meV, rms miss of an order that is left out 0.044 meV
pair   distance (Å)  pairs a cell  J (meV)         error (meV)
Ce–Ce  4.01–4.01     1             0.014           0.009
Ce–Ce  4.05–4.05     2             0.020           0.005
Ce–Ce  6.10–6.10     2             0.016           0.004
Ce–Ce  6.12–6.12     2             0.018           0.004
Ce–Ce  6.16–6.16     1             0.011           0.007
Ce–Ce  7.32–7.32     2             not determined
Ce–Ce  8.33–8.33     1             not determined
Ce–Ce  8.36–8.36     1             not determined
Ce–Ce  8.84–8.84     1             not determined
Ce–Ce  9.13–9.13     1             not determined
Ce–Ce  9.42–9.42     1             not determined

Our DFT code, HSE06, polymorph S12, the lowest order, run in supercell 100/010/001
Crystal: 24 atoms, lattice volume = 345.216 Å³
Magnetization: 2.0000 μB (108.0000 up, 106.0000 down)
Absolute magnetization: 2.1421 μB (∫|ρ↑−ρ↓|, with the PAW one-centre terms)
E sigma→0 (E₀):  -50930.246678 eV

Our DFT code, HSE06, polymorph S12, a rival (ud in 100/010/001), run in supercell 100/010/001
Crystal: 24 atoms, lattice volume = 345.216 Å³
Magnetization: 0.0000 μB (107.0000 up, 107.0000 down)
Absolute magnetization: 2.1131 μB (∫|ρ↑−ρ↓|, with the PAW one-centre terms)
E sigma→0 (E₀):  -50930.246864 eV

That rival above the lowest order, polymorph S12. It is the closest among the orders that fit one supercell with the lowest, kept their moments before the hybrid and differ from it in the fitted pairs' alignments. The hybrid's difference is rounded to a hundredth of a meV
functional  meV a primitive cell
r²SCAN+U    0.115
HSE06       -0.190
other orders that lie below that rival in r²SCAN+U and weren't run in HSE06: 2, the nearest within 0.112 meV of the lowest



The lowest order after its own relaxation in r²SCAN+U+D4, polymorph S12
state         atoms  volume (Å³ an atom)  space group  E (eV)        gap (eV)  moments (μB)
lowest order  24     14.384               P-1          -50997.08291  1.513     Cr +0.01,+0.01,+0.01,+0.01 Ce +0.95,+0.95



Our DFT code, the run with spin–orbit coupling, polymorph S12. Fully relativistic potentials give this energy a zero of its own.
  R²SCAN+U gives a shell that isn't half full too little orbital moment, in an f shell by several times, so its orbital and total
  moments here are unreliable
Magnetization: |M| = 1.9809 μB,  M = (+1.9809, -0.0005, +0.0002) μB
E sigma→0 (E₀):  -50945.867162 eV
--- Hubbard shell moments (per corrected site; Tr N in electrons; μ in μ_B) ---
  shell 0 (Cr): Tr N=4.2821  μ_S=(+0.0182, +0.0000, +0.0001)  μ_L=(+0.0000, +0.0001, -0.0002)  μ=(+0.0182, +0.0001, -0.0001)
  shell 1 (Cr): Tr N=4.3032  μ_S=(+0.0123, -0.0000, -0.0000)  μ_L=(+0.0001, +0.0001, -0.0002)  μ=(+0.0123, +0.0001, -0.0003)
  shell 2 (Cr): Tr N=4.3032  μ_S=(+0.0123, -0.0000, -0.0000)  μ_L=(+0.0001, +0.0001, -0.0002)  μ=(+0.0123, +0.0001, -0.0003)
  shell 3 (Cr): Tr N=4.2820  μ_S=(+0.0183, +0.0000, +0.0001)  μ_L=(+0.0000, +0.0001, -0.0002)  μ=(+0.0183, +0.0001, -0.0000)
  shell 4 (Ce): Tr N=1.1056  μ_S=(+0.9901, -0.0003, +0.0000)  μ_L=(-0.1986, +0.0023, -0.0006)  μ=(+0.7915, +0.0020, -0.0006)
  (the other shells' lines are left out)

Our DFT code, high-frequency dielectric tensor by linear response in HSE06, polymorph S12, and the hybrid's share of exact exchange
  3.970    0.191   -0.201
  0.191    3.823   -0.086
 -0.201   -0.086    4.276
3 / trace = 3 / 12.069 = 0.249
Our DFT code warned that the k-mesh looks too coarse for this response.

On the structure relaxed in r2SCAN+EpsX+D4, polymorph S12 (24 atoms, P-1, 14.202 Å³ an atom). The gaps are between the points of a coarse k-mesh, and so are upper limits
method and order              E (eV)        gap (eV)  net moment (μB)  moments (μB)
r2SCAN+EpsX+D4, lowest order  -51004.02627  2.627     2.0              Cr +0.00,+0.00,+0.00,+0.00 Ce +0.95,+0.95
HSE06+D4, lowest order        -50935.20146  1.549     2.0              Cr +0.01,+0.00,+0.00,+0.01 Ce +0.94,+0.94

The lowest order's own cell after that relaxation, and its moments over 0.3 μB, polymorph S12
a =   6.0667  -0.0762  -0.0494  (Å; length 6.067)
b =   1.8014   5.8172   0.0324  (Å; length 6.090)
c =   0.5444   0.6773   9.6220  (Å; length 9.661)
element  fractional position   moment (μB)
Ce       0.1896 0.6842 0.5679  +0.95
Ce       0.8105 0.3165 0.4315  +0.95

Starting structure, polymorph F1 (state F1-1), from a relaxation in r²SCAN+rVV10 that didn't meet its tolerances
atoms  volume (Å³ an atom)
24     12.474

Our DFT code, linear response in r²SCAN+U, polymorph F1, in a first state, with U in = Ce 4.0 eV, cell repeated 1×1×1
Crystal: 24 atoms, lattice volume = 299.365 Å³
Ce (atom 22 and its equivalents): n₀ = 1.1401, χ₀ = -0.0378 eV⁻¹, χ = -0.0325 eV⁻¹, U = 4.289 eV

Our DFT code, linear response in r²SCAN+U, polymorph F1, in the lowest state of the search below, with U in = Ce 4.29 eV, cell repeated 1×1×1
Crystal: 24 atoms, lattice volume = 299.365 Å³
Ce (atom 22 and its equivalents): n₀ = 1.1367, χ₀ = -0.0354 eV⁻¹, χ = -0.0309 eV⁻¹, U = 4.148 eV
Ce (atom 23 and its equivalents): n₀ = 1.1367, χ₀ = -0.0354 eV⁻¹, χ = -0.0309 eV⁻¹, U = 4.149 eV

U by element, polymorph F1. The U used comes from the state before the last search, as the mean over that element's sites, and the last column is how far it moves when recalculated in that search's lowest state
element  U used (eV)  from             change (eV)
Ce       4.29         linear response  -0.14

Occupation-matrix control in r²SCAN+U, polymorph F1, Ce with 1 electrons: 11 of 11 starts converged (its two orbital bases give 11 distinct high-spin fillings), and the lowest 10 are listed.
  
start                above lowest (eV an ion)  gap (eV)  moments (μB)
↑ xz2, ↓ none        0.0000                    1.40      Ce +0.94,+0.94
↑ z(x2-y2), ↓ none   0.0016                    1.37      Ce +0.94,+0.94
↑ y(z2-x2), ↓ none   0.0541                    1.25      Ce +0.94,+0.94
↑ x(y2-z2), ↓ none   0.0575                    1.23      Ce +0.94,+0.94
↑ xyz, ↓ none        0.1172                    1.18      Ce +0.93,+0.93
↑ y3, ↓ none         0.1665                    1.06      Ce +0.94,+0.94
↑ x3, ↓ none         0.1665                    1.06      Ce +0.94,+0.94
↑ y(3x2-y2), ↓ none  0.1799                    1.01      Ce +0.93,+0.93
↑ x(x2-3y2), ↓ none  0.1814                    1.02      Ce +0.93,+0.93
↑ z3, ↓ none         0.1863                    1.08      Ce +0.93,+0.93

The routes to the ground state at that U, polymorph F1. Each is named for its start, which the run is free to leave. The fillings tried have the nominal charge's count of electrons, or one within an electron of it. Where none of them beat the state that the search began with, an element's lowest filling is that state's
route                          E (eV)         gap (eV)  moments (μB)
lowest of all                  -51023.12644   1.399     Ce +0.94,+0.94
each element's lowest filling  -51023.12644   1.399     Ce +0.94,+0.94
Our code's search              -51023.12642   1.4       Ce +0.94,+0.94
U-ramping                      not converged            none

Unlike fillings after relaxation of the cell and atoms in r²SCAN+U+D4, polymorph F1. The spin orders are calculated on filling 2
state      atoms  volume (Å³ an atom)  space group  E (eV)        gap (eV)  moments (μB)
filling 1  24     12.795               P-1          -51025.64637  1.698     Ce +0.95,+0.95
filling 2  24     12.796               P-1          -51025.64638  1.697     Ce +0.95,+0.95

The primitive cell to which the supercells and wavevectors below refer, and its spins, polymorph F1
a =   6.8539   0.0082  -0.0224  (Å; length 6.854)
b =   3.2041   6.1997  -0.0204  (Å; length 6.979)
c =   0.0514   0.0337   7.2315  (Å; length 7.232)
element  fractional position   moment (μB)
Ce       0.0008 0.2503 0.8619  +0.95
Ce       0.9990 0.7504 0.1373  +0.95

Collinear spin orders in r²SCAN+U, polymorph F1, with the occupation matrices held (which in tests changed such energies by up to about a third): the lowest 14 of 16, each against parallel spins in its own supercell (rows of the matrix on the primitive cell)
supercell    spins     above parallel (meV a primitive cell)  gap (eV)
100/010/001  ud        -0.115                                 1.69
100/010/003  uuuddd    -0.103                                 1.68
100/011/002  uddu      -0.097                                 1.69
100/010/002  uudd      -0.096                                 1.68
200/010/001  uddu      -0.089                                 1.69
101/011/002  uddu      -0.081                                 1.70
101/010/002  uudd      -0.071                                 1.70
101/012/004  uuuudddd  -0.070                                 1.70
103/012/004  ududdudu  -0.064                                 1.70
100/010/003  ududdu    -0.052                                 1.69
101/012/004  ududdudu  -0.041                                 1.70
101/010/002  uddu      -0.041                                 1.70
101/011/002  uudd      -0.029                                 1.70
200/010/001  uudd      -0.020                                 1.69

The order that is called the lowest from here on, polymorph F1
ud in 100/010/001
